# Excerpts of the DFT runs: Th4Sc2Pd2O13

Calculated with VASP (r²SCAN+rVV10).

The nominal charges in Th4Sc2Pd2O13 are Th +4, Sc +3, Pd +2 and O -2.

VASP, the last line of OSZICAR for every state that had DFT:
polymorph F3, state F3-1, 21 atoms: 1 F= -.50836380E+03 E0= -.50836380E+03  d E =-.217403E-59
    E0 / atoms = -508.36380 / 21 = -24.20780 eV
polymorph F1, state F1-1, 21 atoms: 1 F= -.50833162E+03 E0= -.50833162E+03  d E =-.126851E-54
    E0 / atoms = -508.33162 / 21 = -24.20627 eV
polymorph F2, state F2-1, 42 atoms: 1 F= -.10164841E+04 E0= -.10164841E+04  d E =-.286372E-16
    E0 / atoms = -1016.48410 / 42 = -24.20200 eV
polymorph S3, state S3, 42 atoms: 1 F= -.10164380E+04 E0= -.10164380E+04  d E =-.261777E-21
    E0 / atoms = -1016.43800 / 42 = -24.20090 eV
polymorph S8, state S8, 42 atoms: 1 F= -.10158919E+04 E0= -.10158919E+04  d E =-.413444E-14
    E0 / atoms = -1015.89190 / 42 = -24.18790 eV
polymorph F1, state F1-SQS, 42 atoms: 1 F= -.10158839E+04 E0= -.10158839E+04  d E =-.299928E-19
    E0 / atoms = -1015.88390 / 42 = -24.18771 eV
polymorph S12, state S12, 42 atoms: 1 F= -.10158016E+04 E0= -.10158016E+04  d E =-.172252E-16
    E0 / atoms = -1015.80160 / 42 = -24.18575 eV
polymorph S92, state S92, 21 atoms: 1 F= -.50731219E+03 E0= -.50731219E+03  d E =-.194378E-21
    E0 / atoms = -507.31219 / 21 = -24.15772 eV

VASP's OSZICAR for state F3-1:
       N       E                     dE             d eps       ncg     rms          rms(c)
DAV:   1    -0.508538503303E+03   -0.50854E+03   -0.84615E+00  9544   0.190E+01    0.560E+00
DAV:   2    -0.508344587302E+03    0.19392E+00   -0.12751E+00  8688   0.124E+01    0.323E+00
DAV:   3    -0.508378673705E+03   -0.34086E-01   -0.79597E-01 10408   0.451E+00    0.152E+00
DAV:   4    -0.508363655745E+03    0.15018E-01   -0.13103E-01 10432   0.308E+00    0.781E-01
DAV:   5    -0.508363561644E+03    0.94102E-04   -0.22408E-02  9240   0.976E-01    0.372E-01
DAV:   6    -0.508363829159E+03   -0.26752E-03   -0.54438E-03 10976   0.442E-01    0.293E-01
DAV:   7    -0.508363857890E+03   -0.28730E-04   -0.15092E-03 10520   0.253E-01    0.962E-02
DAV:   8    -0.508363788493E+03    0.69397E-04   -0.53463E-04 10080   0.179E-01    0.216E-02
DAV:   9    -0.508363803767E+03   -0.15274E-04   -0.17453E-04  9376   0.717E-02    0.184E-02
DAV:  10    -0.508363804787E+03   -0.10205E-05   -0.11419E-05  5440   0.333E-02
   1 F= -.50836380E+03 E0= -.50836380E+03  d E =-.217403E-59

VASP's OUTCAR for state F3-1, positions and forces, with the atoms in the order O O O O O O O O O O O O O Sc Sc Pd Pd Th Th Th Th:
 POSITION                                       TOTAL-FORCE (eV/Angst)
 -----------------------------------------------------------------------------------
     -4.78970      0.19015     -4.72288        -0.001213     -0.000169     -0.001103
     -2.27621     -1.75952     -3.82736         0.001213     -0.000169      0.001103
      0.66028     -1.92647     -4.27939        -0.000000     -0.002543     -0.000000
      0.02454     -2.01414     -8.32685         0.000514     -0.000806      0.002601
     -7.09045     -0.06448     -0.22340        -0.000514     -0.000806     -0.002601
     -2.50282     -0.07516     -5.84788        -0.001231     -0.000368      0.000301
     -5.21219     -1.98142     -6.80167        -0.001687      0.001470      0.001060
      0.44281     -0.06456     -6.33084        -0.000785      0.000444      0.001947
     -4.56309     -2.02482     -2.70236         0.001231     -0.000368     -0.000301
     -4.42328     -0.08995     -0.94207         0.000083      0.000567     -0.000725
     -7.50872     -2.01422     -2.21941         0.000785      0.000444     -0.001947
     -2.64264     -2.03961     -7.60818        -0.000083      0.000567      0.000725
     -1.85372     -0.03175     -1.74857         0.001687      0.001470     -0.001060
     -3.63468     -0.18227     -2.89385        -0.000948     -0.000484      0.001888
     -3.43123     -2.13193     -5.65640         0.000948     -0.000484     -0.001888
     -6.18424      1.07477     -3.55955        -0.001405      0.001164      0.003652
     -0.88167     -0.87489     -4.99069         0.001405      0.001164     -0.003652
     -0.47713     -2.03030     -2.03575         0.001092     -0.001122      0.002742
     -1.32206     -0.05944     -7.97842         0.001398      0.000577      0.001684
     -5.74385     -2.00910     -0.57183        -0.001398      0.000577     -0.001684
     -6.58878     -0.08063     -6.51450        -0.001092     -0.001122     -0.002742
 -----------------------------------------------------------------------------------
    total drift:                               -0.000006     -0.002094      0.000008
